# A search for the first decomposition for F1-1: AlCrGaAgBr8O

Its self-consistent runs, the preliminary ones and those for corrections included. Energies and band edges depend on the cutoff and k-points, and different programs and functionals share no zero
| Program | Functional | Cutoff (eV) | Cell | Å³/atom | k-points | Energy (eV) | Pressure (GPa) | Largest force (eV/Å) |
| --- | --- | --- | --- | --- | --- | --- | --- | --- |
| VASP | r2scan+rvv10 (spin) | 500 | Al2Br6 | 28.460 | 10 | −101.70177 |  | 0.0433 |
| VASP | r2scan+rvv10 | 600 | Al2Br6 | 26.944 | 7 | −101.73501 | −0.002 | 0.0038 |
| VASP | r2scan+rvv10 | 600 | Al2Br6 | 26.944 | 33 | −101.73824 | 0.012 | 0.0031 |
| VASP | r2scan+rvv10 (spin) | 500 | Al4O6 | 8.514 | 13 | −95.09788 |  | 0.0294 |
| VASP | r2scan+rvv10 | 600 | Al4O6 | 8.441 | 10 | −95.10422 | 0.030 | 0.0027 |
| VASP | r2scan+rvv10 | 600 | Al4O6 | 8.441 | 32 | −95.10554 | 0.064 | 0.0028 |
| VASP | r2scan+rvv10 (spin) | 500 | Cr2Br6 | 28.369 | 5 | −119.93638 |  | 0.0331 |
| VASP | r2scan+rvv10 (spin) | 600 | Cr2Br6 | 26.500 | 4 | −120.01671 | −0.007 | 0.0011 |
| VASP | r2scan+rvv10 | 500 | Cr2Br6 | 26.500 | 5 | −114.64652 |  | 0.4905 |
| VASP | r2scan+rvv10 (spin) | 500 | Cr2Br6 | 26.500 | 5 | −119.98254 |  | 0.0041 |
| VASP | r2scan+rvv10 (spin) | 500 | Cr2Br6 | 26.500 | 5 | −119.95065 |  | 0.0166 |
| VASP | r2scan+rvv10 (spin) | 500 | Cr4Br12 | 26.500 | 4 | −239.95921 |  | 0.0073 |
| VASP | r2scan+rvv10 (spin) | 500 | Cr2Br6 | 26.500 | 8 | −119.98251 |  | 0.0044 |
| VASP | r2scan+rvv10 (spin) | 500 | Cr4Br12 | 26.500 | 4 | −239.89876 |  | 0.0161 |
| VASP | r2scan+rvv10 (spin) | 600 | Cr2Br6 | 26.500 | 19 | −120.01570 | 0.071 | 0.0031 |
| VASP | r2scan+rvv10 (spin) | 500 | Ga2Ag2Br8 | 34.100 | 6 | −173.09906 |  | 0.0090 |
| VASP | r2scan+rvv10 | 600 | Ga2Ag2Br8 | 32.304 | 4 | −173.15267 | −0.009 | 0.0014 |
| VASP | r2scan+rvv10 | 600 | Ga2Ag2Br8 | 32.304 | 12 | −173.19628 | −0.064 | 0.0127 |
| VASP | r2scan+rvv10 (spin) | 500 | Al4Br12 | 35.867 | 6 | −202.96089 |  | 0.0739 |
| VASP | r2scan+rvv10 | 600 | Al4Br12 | 32.164 | 5 | −203.10776 | 0.010 | 0.0068 |
| VASP | r2scan+rvv10 | 600 | Al4Br12 | 32.164 | 18 | −203.11099 | 0.019 | 0.0074 |
| VASP | r2scan+rvv10 (spin) | 500 | Br4Ga2 | 35.618 | 12 | −79.16597 |  | 0.1092 |
| VASP | r2scan+rvv10 | 600 | Br4Ga2 | 31.435 | 8 | −79.25832 | 0.008 | 0.0052 |
| VASP | r2scan+rvv10 | 600 | Br4Ga2 | 31.429 | 8 | −79.25830 | 0.006 | 0.0008 |
| VASP | r2scan+rvv10 | 600 | Br4Ga2 | 31.429 | 32 | −79.25520 | 0.013 | 0.0123 |
| VASP | r2scan+rvv10 (spin) | 500 | Ga4Br12 | 35.573 | 6 | −215.09193 |  | 0.2479 |
| VASP | r2scan+rvv10 | 600 | Ga4Br12 | 31.828 | 4 | −215.28682 | −0.036 | 0.0111 |
| VASP | r2scan+rvv10 | 600 | Ga4Br12 | 31.828 | 18 | −215.28801 | −0.027 | 0.0148 |
| VASP | r2scan+rvv10 (spin) | 500 | Ag2Br2 | 24.278 | 22 | −65.35922 |  | 0.0236 |
| VASP | r2scan+rvv10 | 600 | Ag2Br2 | 23.610 | 14 | −65.40734 | 0.035 | 0.0174 |
| VASP | r2scan+rvv10 | 600 | Ag2Br2 | 23.610 | 67 | −65.41058 | 0.064 | 0.0176 |
| VASP | r2scan+rvv10 (spin) | 500 | Cr2Br6 | 31.342 | 5 | −119.78610 |  | 0.0491 |
| VASP | r2scan+rvv10 (spin) | 600 | Cr2Br6 | 26.516 | 4 | −120.01693 | −0.064 | 0.0119 |
| VASP | r2scan+rvv10 (spin) | 600 | Cr2Br6 | 26.514 | 4 | −120.01679 | 0.004 | 0.0026 |
| VASP | r2scan+rvv10 | 500 | Cr2Br6 | 26.514 | 5 | −114.64656 |  | 0.4921 |
| VASP | r2scan+rvv10 (spin) | 500 | Cr2Br6 | 26.514 | 5 | −119.98250 |  | 0.0037 |
| VASP | r2scan+rvv10 (spin) | 500 | Cr2Br6 | 26.514 | 5 | −119.95059 |  | 0.0203 |
| VASP | r2scan+rvv10 (spin) | 500 | Cr4Br12 | 26.514 | 4 | −239.95922 |  | 0.0054 |
| VASP | r2scan+rvv10 (spin) | 500 | Cr2Br6 | 26.514 | 8 | −119.98243 |  | 0.0060 |
| VASP | r2scan+rvv10 (spin) | 500 | Cr4Br12 | 26.514 | 4 | −239.89871 |  | 0.0188 |
| VASP | r2scan+rvv10 (spin) | 600 | Cr2Br6 | 26.514 | 19 | −120.01572 | 0.070 | 0.0009 |
| VASP | r2scan+rvv10 (spin) | 500 | Cr2Br6 | 31.342 | 14 | −119.78608 |  | 0.0490 |
| VASP | r2scan+rvv10 (spin) | 500 | Cr2Br6 | 31.342 | 14 | −119.75584 |  | 0.0468 |
| VASP | r2scan+rvv10 (spin) | 500 | Cr4Br12 | 31.342 | 8 | −239.57105 |  | 0.0500 |
| VASP | r2scan+rvv10 (spin) | 500 | Cr1Al2Br8 | 35.156 | 8 | −147.17086 |  | 0.0877 |
| VASP | r2scan+rvv10 (spin) | 600 | Cr1Al2Br8 | 31.992 | 5 | −147.28199 | 0.017 | 0.0117 |
| VASP | r2scan+rvv10 (spin) | 600 | Cr1Al2Br8 | 31.147 | 6 | −147.31921 | −0.002 | 0.0254 |
| VASP | r2scan+rvv10 (spin) | 600 | Cr1Al2Br8 | 31.140 | 6 | −147.30864 | 0.001 | 0.0023 |
| VASP | r2scan+rvv10 (spin) | 500 | Cr2Al4Br16 | 31.140 | 7 | −294.60928 |  | 0.0057 |
| VASP | r2scan+rvv10 (spin) | 500 | Cr1Al2Br8 | 31.140 | 11 | −147.30510 |  | 0.0052 |
| VASP | r2scan+rvv10 (spin) | 500 | Cr1Al2Br8 | 31.140 | 8 | −147.30430 |  | 0.0048 |
| VASP | r2scan+rvv10 (spin) | 600 | Cr1Al2Br8 | 31.140 | 23 | −147.32321 | 0.003 | 0.0078 |
| VASP | r2scan+rvv10 (spin) | 500 | Cr1Al2Br8 | 35.156 | 14 | −147.17124 |  | 0.0877 |
| VASP | r2scan+rvv10 (spin) | 500 | Cr2Al4Br16 | 35.156 | 9 | −294.34294 |  | 0.0900 |
| VASP | r2scan+rvv10 (spin) | 500 | Cr1Al2Br8 | 35.156 | 18 | −147.17117 |  | 0.0877 |
| VASP | r2scan+rvv10 (spin) | 500 | Cr1Ga2Br8 | 35.646 | 8 | −153.11468 |  | 0.0481 |
| VASP | r2scan+rvv10 (spin) | 600 | Cr1Ga2Br8 | 32.161 | 5 | −153.24547 | −0.014 | 0.0062 |
| VASP | r2scan+rvv10 (spin) | 600 | Cr1Ga2Br8 | 32.003 | 6 | −153.25832 | 0.002 | 0.0053 |
| VASP | r2scan+rvv10 (spin) | 500 | Cr2Ga4Br16 | 32.003 | 6 | −306.47019 |  | 0.0126 |
| VASP | r2scan+rvv10 (spin) | 500 | Cr1Ga2Br8 | 32.003 | 9 | −153.23313 |  | 0.0274 |
| VASP | r2scan+rvv10 (spin) | 500 | Cr1Ga2Br8 | 32.003 | 8 | −153.23220 |  | 0.0269 |
| VASP | r2scan+rvv10 (spin) | 600 | Cr1Ga2Br8 | 32.003 | 23 | −153.26020 | 0.025 | 0.0054 |
| VASP | r2scan+rvv10 (spin) | 500 | Cr1Ga2Br8 | 35.646 | 14 | −153.11556 |  | 0.0487 |
| VASP | r2scan+rvv10 (spin) | 500 | Cr2Ga4Br16 | 35.646 | 9 | −306.23538 |  | 0.0614 |
| VASP | r2scan+rvv10 (spin) | 500 | Cr1Ga2Br8 | 35.646 | 18 | −153.11535 |  | 0.0488 |
